# A search for the first reaction for S420: KV12Ag2Au9O36

Its self-consistent runs, the preliminary ones and those for corrections included. Energies and band edges depend on the program, functional, cutoff and k-points. VASP's pressures are less well converged than its energies
| Program | Functional | Cutoff (eV) | Cell | Å³/atom | k-points | Energy (eV) | Pressure (GPa) | Largest force (eV/Å) |
| --- | --- | --- | --- | --- | --- | --- | --- | --- |
| VASP | r2scan+rvv10 (spin) | 500 | Au4O6 | 13.332 | 12 | −233.86840 |  | 0.1084 |
| VASP | r2scan+rvv10 | 600 | Au4O6 | 12.980 | 10 | −233.91433 | 0.122 | 0.0067 |
| VASP | r2scan+rvv10 | 600 | Au4O6 | 12.980 | 44 | −233.91461 | 0.139 | 0.0080 |
| VASP | r2scan+rvv10 (spin) | 500 | V4O10 | 18.057 | 10 | −154.86700 |  | 1.0012 |
| VASP | r2scan+rvv10 | 600 | V4O10 | 12.317 | 6 | −155.90969 | −0.141 | 0.0264 |
| VASP | r2scan+rvv10 | 600 | V4O10 | 12.322 | 8 | −155.91109 | 0.005 | 0.0062 |
| VASP | r2scan+rvv10 | 600 | V4O10 | 12.322 | 33 | −155.91140 | −0.001 | 0.0115 |
| VASP | r2scan+rvv10 (spin) | 500 | V6Ag2O16 | 12.396 | 8 | −278.84532 |  | 0.8063 |
| VASP | r2scan+rvv10 | 600 | V6Ag2O16 | 12.107 | 8 | −279.06996 | 0.001 | 0.0063 |
| VASP | r2scan+rvv10 | 600 | V6Ag2O16 | 12.107 | 36 | −279.07089 | −0.020 | 0.0052 |
| VASP | r2scan+rvv10 (spin) | 500 | V6Ag2O16 | 12.107 | 18 | −278.92003 |  | 0.0214 |
| VASP | r2scan+rvv10 | 500 | V6Ag2O16 | 12.107 | 18 | −278.92004 |  | 0.0209 |
| VASP | r2scan+rvv10 | 600 | V6Ag2O16 | 12.107 | 28 | −279.07045 | −0.020 | 0.0057 |
| VASP | r2scan+rvv10 (spin) | 500 | K2V6O16 | 13.277 | 9 | −264.77650 |  | 0.9135 |
| VASP | r2scan+rvv10 | 600 | K2V6O16 | 12.805 | 6 | −264.98986 | −0.009 | 0.0389 |
| VASP | r2scan+rvv10 | 600 | K2V6O16 | 12.805 | 26 | −264.98995 | −0.016 | 0.0389 |
| VASP | r2scan+rvv10 (spin) | 500 | Ba4F10 | 16.908 | 8 | −188.24522 |  | 0.0803 |
| VASP | r2scan+rvv10 (spin) | 600 | Ba4F10 | 16.628 | 12 | −188.27630 | −0.019 | 0.0041 |
| VASP | r2scan+rvv10 | 500 | Ba4F10 | 16.628 | 17 | −187.78176 |  | 0.1505 |
| VASP | r2scan+rvv10 (spin) | 500 | Ba4F10 | 16.628 | 17 | −188.26481 |  | 0.0236 |
| VASP | r2scan+rvv10 (spin) | 500 | Ba4F10 | 16.628 | 17 | −187.78176 |  | 0.1496 |
| VASP | r2scan+rvv10 (spin) | 500 | Ba4F10 | 16.628 | 17 | −188.26001 |  | 0.0327 |
| VASP | r2scan+rvv10 (spin) | 500 | Ba4F10 | 16.628 | 17 | −188.25924 |  | 0.0357 |
| VASP | r2scan+rvv10 (spin) | 500 | Ba4F10 | 16.628 | 17 | −188.26479 |  | 0.0202 |
| VASP | r2scan+rvv10 (spin) | 500 | Ba8F20 | 16.628 | 12 | −376.52258 |  | 0.0342 |
| VASP | r2scan+rvv10 (spin) | 600 | Ba4F10 | 16.628 | 42 | −188.26687 | −0.031 | 0.0600 |
| VASP | r2scan+rvv10 (spin) | 500 | Ba1F2 | 19.762 | 10 | −45.63153 |  | 0.0000 |
| VASP | r2scan+rvv10 | 600 | Ba1F2 | 19.520 | 8 | −45.62520 | 0.014 | 0.0000 |
| VASP | r2scan+rvv10 | 600 | Ba1F2 | 19.520 | 20 | −45.62528 | −0.003 | 0.0000 |
| VASP | r2scan+rvv10 (spin) | 500 | Ba4F8 | 17.914 | 10 | −182.44329 |  | 0.0223 |
| VASP | r2scan+rvv10 | 600 | Ba4F8 | 17.558 | 8 | −182.44201 | 0.010 | 0.0231 |
| VASP | r2scan+rvv10 | 600 | Ba4F8 | 17.558 | 28 | −182.44258 | −0.004 | 0.0231 |
| VASP | r2scan+rvv10 (spin) | 500 | Ba2F4 | 17.015 | 10 | −90.81487 |  | 0.0000 |
| VASP | r2scan+rvv10 | 600 | Ba2F4 | 16.470 | 8 | −90.82953 | 0.026 | 0.0000 |
| VASP | r2scan+rvv10 | 600 | Ba2F4 | 16.470 | 24 | −90.82941 | −0.010 | 0.0000 |
| VASP | r2scan+rvv10 (spin) | 500 | Ag2Au4O8 | 13.074 | 8 | −284.35904 |  | 0.0847 |
| VASP | r2scan+rvv10 (spin) | 600 | Ag2Au4O8 | 12.746 | 8 | −284.44472 | 0.023 | 0.0054 |
| VASP | r2scan+rvv10 (spin) | 600 | Ag2Au4O8 | 12.746 | 24 | −284.44565 | 0.041 | 0.0055 |
| VASP | r2scan+rvv10 | 500 | Ag2Au4O8 | 12.746 | 14 | −284.17191 |  | 0.0795 |
| VASP | r2scan+rvv10 (spin) | 500 | Ag2Au4O8 | 12.746 | 14 | −284.40429 |  | 0.0116 |
| VASP | r2scan+rvv10 (spin) | 500 | Ag2Au4O8 | 12.746 | 14 | −284.37656 |  | 0.0147 |
| VASP | r2scan+rvv10 (spin) | 500 | Ag4Au8O16 | 12.746 | 20 | −568.76792 |  | 0.0209 |
| VASP | r2scan+rvv10 (spin) | 600 | Ag2Au4O8 | 12.746 | 21 | −284.44550 | 0.041 | 0.0052 |
| VASP | r2scan+rvv10 (spin) | 500 | Ba3V6O18 | 15.922 | 7 | −358.12607 |  | 0.6007 |
| VASP | r2scan+rvv10 | 600 | Ba3V6O18 | 15.483 | 5 | −358.32946 | −0.086 | 0.0258 |
| VASP | r2scan+rvv10 | 600 | Ba3V6O18 | 15.483 | 14 | −358.33024 | −0.079 | 0.0258 |
| VASP | r2scan+rvv10 (spin) | 500 | Ba4V4O4F16 | 13.886 | 8 | −342.16476 |  | 0.5000 |
| VASP | r2scan+rvv10 (spin) | 600 | Ba4V4O4F16 | 13.456 | 8 | −342.31600 | 0.005 | 0.0146 |
| VASP | r2scan+rvv10 (spin) | 600 | Ba4V4O4F16 | 13.456 | 22 | −342.31805 | −0.003 | 0.0150 |
| VASP | r2scan+rvv10 | 500 | Ba4V4O4F16 | 13.456 | 12 | −340.13894 |  | 1.2508 |
| VASP | r2scan+rvv10 (spin) | 500 | Ba4V4O4F16 | 13.456 | 12 | −342.30958 |  | 0.0319 |
| VASP | r2scan+rvv10 (spin) | 500 | Ba4V4O4F16 | 13.456 | 12 | −342.09717 |  | 0.4519 |
| VASP | r2scan+rvv10 (spin) | 500 | Ba4V4O4F16 | 13.456 | 12 | −342.30936 |  | 0.0334 |
| VASP | r2scan+rvv10 | 600 | Ba4V4O4F16 | 13.278 | 8 | −340.63047 | 0.053 | 0.0322 |
| VASP | r2scan+rvv10 | 600 | Ba4V4O4F16 | 13.279 | 10 | −340.62967 | 0.028 | 0.0100 |
| VASP | r2scan+rvv10 (spin) | 600 | Ba4V4O4F16 | 13.456 | 18 | −342.31806 | 0.000 | 0.0150 |
| VASP | r2scan+rvv10 | 600 | Ba4V4O4F16 | 13.279 | 33 | −340.63108 | −0.014 | 0.0099 |
| VASP | r2scan+rvv10 (spin) | 500 | K4V4O4F16 | 15.465 | 7 | −249.92843 |  | 1.0213 |
| VASP | r2scan+rvv10 | 600 | K4V4O4F16 | 13.745 | 5 | −250.42128 | 0.053 | 0.0348 |
| VASP | r2scan+rvv10 | 600 | K4V4O4F16 | 13.745 | 24 | −250.42933 | 0.109 | 0.0356 |
| VASP | r2scan+rvv10 (spin) | 500 | V4Ag2O11 | 11.955 | 12 | −200.69829 |  | 0.8824 |
| VASP | r2scan+rvv10 | 600 | V4Ag2O11 | 11.699 | 12 | −200.87329 | −0.044 | 0.0065 |
| VASP | r2scan+rvv10 | 600 | V4Ag2O11 | 11.699 | 51 | −200.87361 | −0.086 | 0.0062 |
| VASP | r2scan+rvv10 (spin) | 500 | V4Ag2O11 | 11.699 | 17 | −200.75972 |  | 0.0136 |
| VASP | r2scan+rvv10 | 500 | V4Ag2O11 | 11.699 | 17 | −200.75972 |  | 0.0140 |
| VASP | r2scan+rvv10 | 600 | V4Ag2O11 | 11.699 | 39 | −200.87349 | −0.094 | 0.0065 |
| VASP | r2scan+rvv10 (spin) | 500 | Ba8V8O28 | 16.836 | 5 | −642.25618 |  | 0.5718 |
| VASP | r2scan+rvv10 | 600 | Ba8V8O28 | 15.979 | 5 | −642.77322 | 0.032 | 0.0147 |
| VASP | r2scan+rvv10 | 600 | Ba8V8O28 | 15.979 | 18 | −642.77286 | −0.017 | 0.0142 |
| VASP | r2scan+rvv10 (spin) | 500 | Ba2V16O42 | 13.847 | 4 | −705.73634 |  | 1.2034 |
| VASP | r2scan+rvv10 | 600 | Ba2V16O42 | 13.044 | 4 | −706.95044 | 0.051 | 0.0296 |
| VASP | r2scan+rvv10 | 600 | Ba2V16O42 | 13.044 | 16 | −706.95029 | 0.012 | 0.0300 |
| VASP | r2scan+rvv10 (spin) | 500 | K2V2O4F4 | 14.593 | 14 | −116.91622 |  | 0.7577 |
| VASP | r2scan+rvv10 | 600 | K2V2O4F4 | 13.863 | 10 | −117.01174 | −0.022 | 0.0141 |
| VASP | r2scan+rvv10 | 600 | K2V2O4F4 | 13.863 | 38 | −117.01535 | −0.044 | 0.0222 |
| VASP | r2scan+rvv10 (spin) | 500 | Ba6V8O26 | 17.012 | 4 | −559.67906 |  | 0.5032 |
| VASP | r2scan+rvv10 | 600 | Ba6V8O26 | 16.495 | 4 | −559.98726 | −0.080 | 0.0195 |
| VASP | r2scan+rvv10 | 600 | Ba6V8O26 | 16.495 | 12 | −559.98888 | −0.122 | 0.0194 |
| VASP | r2scan+rvv10 (spin) | 500 | K2V8O21 | 12.804 | 6 | −342.68964 |  | 0.9098 |
| VASP | r2scan+rvv10 | 600 | K2V8O21 | 12.558 | 6 | −342.93001 | −0.016 | 0.0322 |
| VASP | r2scan+rvv10 | 600 | K2V8O21 | 12.558 | 20 | −342.92991 | −0.035 | 0.0319 |
